# Tests for magnetic moments: CeCr2AgO8

The nominal charges in CeCr2AgO8 are Ce +3, Cr +6, Ag +1 and O -2.

Our DFT code, spin-polarised r²SCAN+U with U in eV of Ce 4.36, polymorph F2 (state F2-1), seeded moments: free atoms (some lines and columns)
Crystal: 48 atoms, lattice volume = 627.866 Å³
Starting moments: Σ|m| = 4.2 μB on 6 of 48 sites
SCF iter   1: F=-101894.742415 eV  dr2=1.91e2  M=4.000 μB ∫|m|=4.941 μB
SCF iter   2: F=-101981.773783 eV  dr2=7.84e1  M=4.000 μB ∫|m|=4.868 μB
SCF iter  14: F=-102046.193622 eV  dr2=1.41e-4  M=4.000 μB ∫|m|=4.403 μB
SCF iter  26: F=-102046.263872 eV  dr2=3.20e-8  M=4.000 μB ∫|m|=4.437 μB
SCF converged after 26 iterations
Magnetization: 4.0000 μB (216.0000 up, 212.0000 down)
Absolute magnetization: 4.3646 μB (∫|ρ↑−ρ↓|, with the PAW one-centre terms)
E sigma→0 (E₀):  -102046.263872 eV

Our DFT code, spin-polarised r²SCAN+U with U in eV of Ce 4.36, polymorph F2 (state F2-1), seeded moments: nominal charges (some lines and columns)
Crystal: 48 atoms, lattice volume = 627.866 Å³
Starting moments: Σ|m| = 4 μB on 6 of 48 sites
SCF iter   1: dr2=1.74e2  M=4.000 μB ∫|m|=4.548 μB
SCF iter   2: dr2=2.62e1  M=4.000 μB ∫|m|=4.509 μB
SCF iter  12: F=-102046.176555 eV  dr2=2.90e-3  M=4.000 μB ∫|m|=4.402 μB
SCF iter  23: F=-102046.196070 eV  dr2=4.33e-8  M=4.000 μB ∫|m|=4.414 μB
SCF converged after 23 iterations
Magnetization: 4.0000 μB (216.0000 up, 212.0000 down)
Absolute magnetization: 4.3418 μB (∫|ρ↑−ρ↓|, with the PAW one-centre terms)
E sigma→0 (E₀):  -102046.196070 eV

Our DFT code, spin-polarised r²SCAN+U with U in eV of Ce 4.36, polymorph F2 (state F2-1), seeded moments: last state (some lines and columns)
Crystal: 48 atoms, lattice volume = 627.866 Å³
Starting moments: Σ|m| = 3.96 μB on 4 of 48 sites
SCF iter   1: dr2=1.73e2  M=4.000 μB ∫|m|=4.595 μB
SCF iter   2: dr2=2.57e1  M=4.000 μB ∫|m|=4.565 μB
SCF iter   8: dr2=2.93e-2  M=4.000 μB ∫|m|=4.417 μB
SCF iter  15: F=-102046.264020 eV  dr2=1.41e-5  M=4.000 μB ∫|m|=4.437 μB
SCF converged after 15 iterations
Magnetization: 4.0000 μB (216.0000 up, 212.0000 down)
Absolute magnetization: 4.3644 μB (∫|ρ↑−ρ↓|, with the PAW one-centre terms)
E sigma→0 (E₀):  -102046.264020 eV

Our DFT code, spin-polarised r²SCAN+U with U in eV of Ce 7.31, Cr 5.65, polymorph S12, seeded moments: free atoms (some lines and columns)
Crystal: 24 atoms, lattice volume = 331.437 Å³
Starting moments: Σ|m| = 2.82 μB on 4 of 24 sites
SCF iter   1: F=-50924.827371 eV  dr2=9.27e1  M=2.000 μB ∫|m|=3.020 μB
SCF iter   2: F=-50981.018501 eV  dr2=1.75e1  M=2.000 μB ∫|m|=2.574 μB
SCF iter  20: F=-50994.005110 eV  dr2=4.49e-4  M=2.000 μB ∫|m|=4.568 μB
SCF iter  39: F=-50994.014637 eV  dr2=2.04e-6  M=2.000 μB ∫|m|=3.575 μB
SCF converged after 39 iterations
Magnetization: 2.0000 μB (108.0000 up, 106.0000 down)
Absolute magnetization: 3.4926 μB (∫|ρ↑−ρ↓|, with the PAW one-centre terms)
E sigma→0 (E₀):  -50994.014637 eV

Our DFT code, spin-polarised r²SCAN+U with U in eV of Ce 7.31, Cr 5.65, polymorph S12, seeded moments: nominal charges (some lines and columns)
Crystal: 24 atoms, lattice volume = 331.437 Å³
Starting moments: Σ|m| = 1.9 μB on 2 of 24 sites
SCF iter   1: dr2=1.89e2  M=2.000 μB ∫|m|=2.264 μB
SCF iter   2: dr2=2.72e1  M=2.000 μB ∫|m|=2.274 μB
SCF iter  19: F=-50994.392457 eV  dr2=1.94e-4  M=2.000 μB ∫|m|=2.231 μB
SCF iter  36: F=-50994.395323 eV  dr2=7.97e-7  M=2.000 μB ∫|m|=2.766 μB
SCF converged after 36 iterations
Magnetization: 2.0000 μB (108.0000 up, 106.0000 down)
Absolute magnetization: 2.7287 μB (∫|ρ↑−ρ↓|, with the PAW one-centre terms)
E sigma→0 (E₀):  -50994.395323 eV

Our DFT code, spin-polarised r²SCAN+U with U in eV of Ce 7.31, Cr 5.65, polymorph S12, seeded moments: last state (some lines and columns)
Crystal: 24 atoms, lattice volume = 331.437 Å³
Starting moments: Σ|m| = 4.92 μB on 14 of 24 sites
SCF iter   1: dr2=1.06e2  M=2.000 μB ∫|m|=4.267 μB
SCF iter   2: dr2=2.75e1  M=2.000 μB ∫|m|=5.812 μB
SCF iter  16: F=-50994.254467 eV  dr2=3.97e-2  M=2.000 μB ∫|m|=5.632 μB
SCF iter  31: F=-50994.301860 eV  dr2=5.06e-6  M=2.000 μB ∫|m|=4.212 μB
SCF converged after 31 iterations
Magnetization: 2.0000 μB (108.0000 up, 106.0000 down)
Absolute magnetization: 4.1770 μB (∫|ρ↑−ρ↓|, with the PAW one-centre terms)
E sigma→0 (E₀):  -50994.301860 eV

Our DFT code, spin-polarised r²SCAN+U with U in eV of Ce 4.29, polymorph F1 (state F1-1), seeded moments: free atoms (some lines and columns)
Crystal: 24 atoms, lattice volume = 299.365 Å³
Starting moments: Σ|m| = 2.56 μB on 6 of 24 sites
SCF iter   1: F=-50945.581925 eV  dr2=9.89e1  M=2.000 μB ∫|m|=2.621 μB
SCF iter   2: F=-51014.672705 eV  dr2=1.34e1  M=2.000 μB ∫|m|=2.598 μB
SCF iter  11: F=-51023.065105 eV  dr2=1.02e-3  M=2.000 μB ∫|m|=2.182 μB
SCF iter  20: F=-51023.125705 eV  dr2=1.96e-6  M=2.000 μB ∫|m|=2.185 μB
SCF converged after 20 iterations
Magnetization: 2.0000 μB (108.0000 up, 106.0000 down)
Absolute magnetization: 2.1486 μB (∫|ρ↑−ρ↓|, with the PAW one-centre terms)
E sigma→0 (E₀):  -51023.125705 eV

Our DFT code, spin-polarised r²SCAN+U with U in eV of Ce 4.29, polymorph F1 (state F1-1), seeded moments: nominal charges (some lines and columns)
Crystal: 24 atoms, lattice volume = 299.365 Å³
Starting moments: Σ|m| = 2.46 μB on 6 of 24 sites
SCF iter   1: dr2=9.86e1  M=2.000 μB ∫|m|=2.447 μB
SCF iter   2: dr2=1.53e1  M=2.000 μB ∫|m|=2.536 μB
SCF iter  17: F=-51023.120590 eV  dr2=2.10e-6  M=2.000 μB ∫|m|=2.189 μB
SCF iter  32: F=-51023.123040 eV  dr2=1.42e-6  M=2.000 μB ∫|m|=2.187 μB
SCF converged after 32 iterations
Magnetization: 2.0000 μB (108.0000 up, 106.0000 down)
Absolute magnetization: 2.1507 μB (∫|ρ↑−ρ↓|, with the PAW one-centre terms)
E sigma→0 (E₀):  -51023.123040 eV

Our DFT code, spin-polarised r²SCAN+U with U in eV of Ce 4.29, polymorph F1 (state F1-1), seeded moments: last state (some lines and columns)
Crystal: 24 atoms, lattice volume = 299.365 Å³
Starting moments: Σ|m| = 1.98 μB on 2 of 24 sites
SCF iter   1: dr2=9.85e1  M=2.000 μB ∫|m|=2.291 μB
SCF iter   2: dr2=1.52e1  M=2.000 μB ∫|m|=2.280 μB
SCF iter   8: dr2=1.79e-2  M=2.000 μB ∫|m|=2.183 μB
SCF iter  15: F=-51023.125773 eV  dr2=2.72e-6  M=2.000 μB ∫|m|=2.186 μB
SCF converged after 15 iterations
Magnetization: 2.0000 μB (108.0000 up, 106.0000 down)
Absolute magnetization: 2.1491 μB (∫|ρ↑−ρ↓|, with the PAW one-centre terms)
E sigma→0 (E₀):  -51023.125773 eV

Our DFT code, spin-polarised r²SCAN+U with U in eV of Ce 5.96, Cr 5.42, polymorph S3, seeded moments: free atoms (some lines and columns)
Crystal: 24 atoms, lattice volume = 309.513 Å³
Starting moments: Σ|m| = 4.22 μB on 6 of 24 sites
SCF iter   1: F=-50925.831272 eV  dr2=9.43e1  M=2.000 μB ∫|m|=3.773 μB
SCF iter   2: F=-50985.832138 eV  dr2=1.61e1  M=2.000 μB ∫|m|=3.870 μB
SCF iter  10: F=-50995.513731 eV  dr2=8.58e-3  M=2.000 μB ∫|m|=4.169 μB
SCF iter  18: F=-50995.531983 eV  dr2=4.94e-6  M=2.000 μB ∫|m|=4.647 μB
SCF converged after 18 iterations
Magnetization: 2.0000 μB (108.0000 up, 106.0000 down)
Absolute magnetization: 4.6488 μB (∫|ρ↑−ρ↓|, with the PAW one-centre terms)
E sigma→0 (E₀):  -50995.531983 eV

Our DFT code, spin-polarised r²SCAN+U with U in eV of Ce 5.96, Cr 5.42, polymorph S3, seeded moments: nominal charges (some lines and columns)
Crystal: 24 atoms, lattice volume = 309.513 Å³
Starting moments: Σ|m| = 2.14 μB on 4 of 24 sites
SCF iter   1: dr2=2.12e2  M=2.000 μB ∫|m|=2.339 μB
SCF iter   2: dr2=2.44e1  M=2.000 μB ∫|m|=2.377 μB
SCF iter   8: dr2=1.56e0  M=1.887 μB ∫|m|=2.160 μB
SCF iter  15: F=-50995.532007 eV  dr2=6.17e-6  M=2.000 μB ∫|m|=4.748 μB
SCF converged after 15 iterations
Magnetization: 2.0000 μB (108.0000 up, 106.0000 down)
Absolute magnetization: 4.7501 μB (∫|ρ↑−ρ↓|, with the PAW one-centre terms)
E sigma→0 (E₀):  -50995.532007 eV

Our DFT code, spin-polarised r²SCAN+U with U in eV of Ce 5.96, Cr 5.42, polymorph S3, seeded moments: last state (some lines and columns)
Crystal: 24 atoms, lattice volume = 309.513 Å³
Starting moments: Σ|m| = 3.12 μB on 4 of 24 sites
SCF iter   1: dr2=8.64e1  M=2.000 μB ∫|m|=3.313 μB
SCF iter   2: dr2=1.28e1  M=2.000 μB ∫|m|=3.940 μB
SCF iter  11: F=-50995.525198 eV  dr2=7.06e-4  M=2.000 μB ∫|m|=4.232 μB
SCF iter  21: F=-50995.532008 eV  dr2=2.56e-6  M=2.000 μB ∫|m|=4.672 μB
SCF converged after 21 iterations
Magnetization: 2.0000 μB (108.0000 up, 106.0000 down)
Absolute magnetization: 4.6738 μB (∫|ρ↑−ρ↓|, with the PAW one-centre terms)
E sigma→0 (E₀):  -50995.532008 eV

Our DFT code, spin-polarised r²SCAN+U with U in eV of Ce 4.83, Cr 5.8, polymorph S44, seeded moments: free atoms (some lines and columns)
Crystal: 24 atoms, lattice volume = 334.121 Å³
Starting moments: Σ|m| = 2.42 μB on 4 of 24 sites
SCF iter   1: F=-50922.908532 eV  dr2=9.63e1  M=2.000 μB ∫|m|=2.810 μB
SCF iter   2: F=-50982.327766 eV  dr2=1.77e1  M=2.000 μB ∫|m|=2.805 μB
SCF iter  13: F=-50994.307901 eV  dr2=1.20e-4  M=2.000 μB ∫|m|=2.926 μB
SCF iter  24: F=-50994.619695 eV  dr2=3.34e-7  M=2.000 μB ∫|m|=3.257 μB
SCF converged after 24 iterations
Magnetization: 2.0000 μB (108.0000 up, 106.0000 down)
Absolute magnetization: 3.2199 μB (∫|ρ↑−ρ↓|, with the PAW one-centre terms)
E sigma→0 (E₀):  -50994.619695 eV

Our DFT code, spin-polarised r²SCAN+U with U in eV of Ce 4.83, Cr 5.8, polymorph S44, seeded moments: nominal charges (some lines and columns)
Crystal: 24 atoms, lattice volume = 334.121 Å³
Starting moments: Σ|m| = 1.9 μB on 2 of 24 sites
SCF iter   1: dr2=1.93e2  M=2.000 μB ∫|m|=2.290 μB
SCF iter   2: dr2=1.42e1  M=2.000 μB ∫|m|=2.285 μB
SCF iter  10: F=-50994.098734 eV  dr2=3.07e-1  M=2.000 μB ∫|m|=2.224 μB
SCF iter  19: F=-50994.622413 eV  dr2=4.56e-7  M=2.000 μB ∫|m|=3.431 μB
SCF converged after 19 iterations
Magnetization: 2.0000 μB (108.0000 up, 106.0000 down)
Absolute magnetization: 3.3945 μB (∫|ρ↑−ρ↓|, with the PAW one-centre terms)
E sigma→0 (E₀):  -50994.622413 eV

Our DFT code, spin-polarised r²SCAN+U with U in eV of Ce 4.83, Cr 5.8, polymorph S44, seeded moments: last state (some lines and columns)
Crystal: 24 atoms, lattice volume = 334.121 Å³
Starting moments: Σ|m| = 1.96 μB on 2 of 24 sites
SCF iter   1: dr2=1.10e2  M=2.000 μB ∫|m|=2.328 μB
SCF iter   2: dr2=1.55e1  M=2.000 μB ∫|m|=2.424 μB
SCF iter  13: F=-50994.620346 eV  dr2=2.36e-4  M=2.000 μB ∫|m|=2.553 μB
SCF iter  25: F=-50994.622306 eV  dr2=1.27e-6  M=2.000 μB ∫|m|=3.335 μB
SCF converged after 25 iterations
Magnetization: 2.0000 μB (108.0000 up, 106.0000 down)
Absolute magnetization: 3.2986 μB (∫|ρ↑−ρ↓|, with the PAW one-centre terms)
E sigma→0 (E₀):  -50994.622306 eV

Our DFT code, spin-polarised r²SCAN+U with U in eV of Ce 5.43, Cr 5.65, polymorph S46, seeded moments: free atoms (some lines and columns)
Crystal: 24 atoms, lattice volume = 330.712 Å³
Starting moments: Σ|m| = 2.68 μB on 4 of 24 sites
SCF iter   1: F=-50927.333675 eV  dr2=9.10e1  M=2.000 μB ∫|m|=2.965 μB
SCF iter   2: F=-50980.975564 eV  dr2=1.89e1  M=2.000 μB ∫|m|=2.994 μB
SCF iter  12: F=-50994.481621 eV  dr2=2.59e-1  M=2.000 μB ∫|m|=3.872 μB
SCF iter  23: F=-50994.969222 eV  dr2=4.66e-7  M=2.000 μB ∫|m|=5.374 μB
SCF converged after 23 iterations
Magnetization: 2.0000 μB (108.0000 up, 106.0000 down)
Absolute magnetization: 5.3385 μB (∫|ρ↑−ρ↓|, with the PAW one-centre terms)
E sigma→0 (E₀):  -50994.969222 eV

Our DFT code, spin-polarised r²SCAN+U with U in eV of Ce 5.43, Cr 5.65, polymorph S46, seeded moments: nominal charges (some lines and columns)
Crystal: 24 atoms, lattice volume = 330.712 Å³
Starting moments: Σ|m| = 1.9 μB on 2 of 24 sites
SCF iter   1: dr2=1.84e2  M=2.000 μB ∫|m|=2.277 μB
SCF iter   2: dr2=2.55e1  M=2.000 μB ∫|m|=2.278 μB
SCF iter  21: F=-50994.990065 eV  dr2=7.80e-6  M=2.000 μB ∫|m|=2.341 μB
SCF iter  40: F=-50994.991385 eV  dr2=8.67e-7  M=2.000 μB ∫|m|=2.418 μB
SCF converged after 40 iterations
Magnetization: 2.0000 μB (108.0000 up, 106.0000 down)
Absolute magnetization: 2.3810 μB (∫|ρ↑−ρ↓|, with the PAW one-centre terms)
E sigma→0 (E₀):  -50994.991385 eV

Our DFT code, spin-polarised r²SCAN+U with U in eV of Ce 5.43, Cr 5.65, polymorph S46, seeded moments: last state (some lines and columns)
Crystal: 24 atoms, lattice volume = 330.712 Å³
Starting moments: Σ|m| = 1.98 μB on 2 of 24 sites
SCF iter   1: dr2=1.04e2  M=2.000 μB ∫|m|=2.376 μB
SCF iter   2: dr2=2.67e1  M=2.000 μB ∫|m|=2.544 μB
SCF iter  12: F=-50995.001003 eV  dr2=5.90e-4  M=2.000 μB ∫|m|=2.848 μB
SCF iter  23: F=-50994.994226 eV  dr2=3.98e-6  M=2.000 μB ∫|m|=2.373 μB
SCF converged after 23 iterations
Magnetization: 2.0000 μB (108.0000 up, 106.0000 down)
Absolute magnetization: 2.3364 μB (∫|ρ↑−ρ↓|, with the PAW one-centre terms)
E sigma→0 (E₀):  -50994.994226 eV

Our DFT code, spin-polarised r²SCAN+U with U in eV of Ce 6.0, Cr 5.44, polymorph S6, seeded moments: free atoms (some lines and columns)
Crystal: 24 atoms, lattice volume = 311.536 Å³
Starting moments: Σ|m| = 4.22 μB on 6 of 24 sites
SCF iter   1: F=-50933.282461 eV  dr2=8.62e1  M=2.000 μB ∫|m|=3.698 μB
SCF iter   2: F=-50986.969566 eV  dr2=1.33e1  M=2.000 μB ∫|m|=3.904 μB
SCF iter  10: F=-50995.535591 eV  dr2=5.64e-3  M=2.000 μB ∫|m|=4.372 μB
SCF iter  18: F=-50995.550802 eV  dr2=1.61e-6  M=2.000 μB ∫|m|=4.888 μB
SCF converged after 18 iterations
Magnetization: 2.0000 μB (108.0000 up, 106.0000 down)
Absolute magnetization: 4.8897 μB (∫|ρ↑−ρ↓|, with the PAW one-centre terms)
E sigma→0 (E₀):  -50995.550802 eV

Our DFT code, spin-polarised r²SCAN+U with U in eV of Ce 6.0, Cr 5.44, polymorph S6, seeded moments: nominal charges (some lines and columns)
Crystal: 24 atoms, lattice volume = 311.536 Å³
Starting moments: Σ|m| = 2.14 μB on 4 of 24 sites
SCF iter   1: dr2=2.10e2  M=2.000 μB ∫|m|=2.354 μB
SCF iter   2: dr2=2.31e1  M=2.000 μB ∫|m|=2.378 μB
SCF iter  26: F=-50992.961353 eV  dr2=1.37e-2  M=2.000 μB ∫|m|=2.418 μB
SCF iter  50: F=-50992.971650 eV  dr2=7.41e-7  M=2.000 μB ∫|m|=2.344 μB
SCF converged after 50 iterations
Magnetization: 2.0000 μB (108.0000 up, 106.0000 down)
Absolute magnetization: 2.3184 μB (∫|ρ↑−ρ↓|, with the PAW one-centre terms)
E sigma→0 (E₀):  -50992.971650 eV

Our DFT code, spin-polarised r²SCAN+U with U in eV of Ce 6.0, Cr 5.44, polymorph S6, seeded moments: last state (some lines and columns)
Crystal: 24 atoms, lattice volume = 311.536 Å³
Starting moments: Σ|m| = 3.14 μB on 4 of 24 sites
SCF iter   1: dr2=8.56e1  M=2.000 μB ∫|m|=3.312 μB
SCF iter   2: dr2=1.26e1  M=2.000 μB ∫|m|=4.006 μB
SCF iter  11: F=-50995.541630 eV  dr2=6.87e-4  M=2.000 μB ∫|m|=4.375 μB
SCF iter  20: F=-50995.550803 eV  dr2=4.21e-6  M=2.000 μB ∫|m|=4.893 μB
SCF converged after 20 iterations
Magnetization: 2.0000 μB (108.0000 up, 106.0000 down)
Absolute magnetization: 4.8947 μB (∫|ρ↑−ρ↓|, with the PAW one-centre terms)
E sigma→0 (E₀):  -50995.550803 eV

Our DFT code, spin-polarised r²SCAN+U with U in eV of Ce 4.63, polymorph S64, seeded moments: free atoms (some lines and columns)
Crystal: 24 atoms, lattice volume = 315.142 Å³
Starting moments: Σ|m| = 2.28 μB on 4 of 24 sites
SCF iter   1: F=-50956.847120 eV  dr2=8.48e1  M=2.000 μB ∫|m|=2.536 μB
SCF iter   2: F=-51016.700602 eV  dr2=1.06e1  M=2.000 μB ∫|m|=2.447 μB
SCF iter  42: F=-51022.674987 eV  dr2=5.15e-6  M=2.000 μB ∫|m|=2.220 μB
SCF iter  83: F=-51022.676049 eV  dr2=1.10e-6  M=2.000 μB ∫|m|=2.217 μB
SCF converged after 83 iterations
Magnetization: 2.0000 μB (108.0000 up, 106.0000 down)
Absolute magnetization: 2.1349 μB (∫|ρ↑−ρ↓|, with the PAW one-centre terms)
E sigma→0 (E₀):  -51022.676049 eV

Our DFT code, spin-polarised r²SCAN+U with U in eV of Ce 4.63, polymorph S64, seeded moments: nominal charges (some lines and columns)
Crystal: 24 atoms, lattice volume = 315.142 Å³
Starting moments: Σ|m| = 2.18 μB on 4 of 24 sites
SCF iter   1: dr2=8.45e1  M=2.000 μB ∫|m|=2.362 μB
SCF iter   2: dr2=1.25e1  M=2.000 μB ∫|m|=2.371 μB
SCF iter  11: F=-51022.973142 eV  dr2=9.31e-3  M=2.000 μB ∫|m|=2.227 μB
SCF iter  21: F=-51022.976153 eV  dr2=1.45e-6  M=2.000 μB ∫|m|=2.197 μB
SCF converged after 21 iterations
Magnetization: 2.0000 μB (108.0000 up, 106.0000 down)
Absolute magnetization: 2.1601 μB (∫|ρ↑−ρ↓|, with the PAW one-centre terms)
E sigma→0 (E₀):  -51022.976153 eV

Our DFT code, spin-polarised r²SCAN+U with U in eV of Ce 4.63, polymorph S64, seeded moments: last state (some lines and columns)
Crystal: 24 atoms, lattice volume = 315.142 Å³
Starting moments: Σ|m| = 1.98 μB on 2 of 24 sites
SCF iter   1: dr2=8.42e1  M=2.000 μB ∫|m|=2.293 μB
SCF iter   2: dr2=1.24e1  M=2.000 μB ∫|m|=2.286 μB
SCF iter   8: dr2=1.49e-2  M=2.000 μB ∫|m|=2.205 μB
SCF iter  15: F=-51022.994609 eV  dr2=4.65e-6  M=2.000 μB ∫|m|=2.212 μB
SCF converged after 15 iterations
Magnetization: 2.0000 μB (108.0000 up, 106.0000 down)
Absolute magnetization: 2.1751 μB (∫|ρ↑−ρ↓|, with the PAW one-centre terms)
E sigma→0 (E₀):  -51022.994609 eV
